# Excerpts of the DFT runs: K5Mn5Se3Br9

Calculated with VASP (r²SCAN+rVV10).

The nominal charges in K5Mn5Se3Br9 are K +1, Mn +2, Se -2 and Br -1.

VASP, the last line of OSZICAR for every state that had DFT:
polymorph F1, state F1-1, 22 atoms: 1 F= -.31261737E+03 E0= -.31261737E+03  d E =-.320602E-21  mag=    25.0003
    E0 / atoms = -312.61737 / 22 = -14.20988 eV
polymorph F3, state F3-3, 44 atoms: 1 F= -.62519480E+03 E0= -.62519480E+03  d E =-.979180E-32  mag=    49.9990
    E0 / atoms = -625.19480 / 44 = -14.20897 eV
polymorph F3, state F3-1, 44 atoms: 1 F= -.62517859E+03 E0= -.62517859E+03  d E =-.160180E-44  mag=    49.9996
    E0 / atoms = -625.17859 / 44 = -14.20860 eV
polymorph F2, state F2-1, 22 atoms: 1 F= -.31258650E+03 E0= -.31258650E+03  d E =-.114351E-18  mag=    25.0004
    E0 / atoms = -312.58650 / 22 = -14.20848 eV
polymorph S21, state S21, 22 atoms: 1 F= -.31255602E+03 E0= -.31255602E+03  d E =-.123237E-38  mag=    25.0000
    E0 / atoms = -312.55602 / 22 = -14.20709 eV
polymorph S16, state S16, 22 atoms: 1 F= -.31254805E+03 E0= -.31254805E+03  d E =-.311696E-67  mag=    25.0001
    E0 / atoms = -312.54805 / 22 = -14.20673 eV
polymorph F3, state F3-13, 44 atoms: 1 F= -.62501286E+03 E0= -.62501286E+03  d E =-.358254E-67  mag=    49.9998
    E0 / atoms = -625.01286 / 44 = -14.20484 eV
polymorph S57, state S57, 22 atoms: 1 F= -.31249607E+03 E0= -.31249607E+03  d E =-.884308E-15  mag=    25.0000
    E0 / atoms = -312.49607 / 22 = -14.20437 eV
polymorph S12, state S12, 22 atoms: 1 F= -.31248566E+03 E0= -.31248566E+03  d E =-.332064E-37  mag=    25.0002
    E0 / atoms = -312.48566 / 22 = -14.20389 eV
polymorph S10, state S10, 22 atoms: 1 F= -.31247846E+03 E0= -.31247846E+03  d E =-.378823E-27  mag=    25.0001
    E0 / atoms = -312.47846 / 22 = -14.20357 eV
polymorph S9, state S9, 44 atoms: 1 F= -.62494388E+03 E0= -.62494388E+03  d E =-.156146E-26  mag=    49.9995
    E0 / atoms = -624.94388 / 44 = -14.20327 eV
polymorph S8, state S8, 22 atoms: 1 F= -.31246650E+03 E0= -.31246650E+03  d E =-.137481E-17  mag=    24.9997
    E0 / atoms = -312.46650 / 22 = -14.20302 eV
polymorph S14, state S14, 22 atoms: 1 F= -.31246131E+03 E0= -.31246131E+03  d E =-.108154E-25  mag=    25.0001
    E0 / atoms = -312.46131 / 22 = -14.20279 eV
polymorph F1, state F1-8, 44 atoms: 1 F= -.62492188E+03 E0= -.62492188E+03  d E =-.454108E-70  mag=    50.0000
    E0 / atoms = -624.92188 / 44 = -14.20277 eV
polymorph S80, state S80, 22 atoms: 1 F= -.31243771E+03 E0= -.31243771E+03  d E =-.511045E-20  mag=    25.0001
    E0 / atoms = -312.43771 / 22 = -14.20171 eV
polymorph F3, state F3-37, 44 atoms: 1 F= -.62480221E+03 E0= -.62480221E+03  d E =-.112140E-12  mag=    49.9996
    E0 / atoms = -624.80221 / 44 = -14.20005 eV
polymorph F1, state F1-32, 44 atoms: 1 F= -.62471234E+03 E0= -.62471234E+03  d E =-.469878E-50  mag=    49.9984
    E0 / atoms = -624.71234 / 44 = -14.19801 eV
polymorph F2, state F2-6, 44 atoms: 1 F= -.62470789E+03 E0= -.62470789E+03  d E =-.315417E-23  mag=    49.9995
    E0 / atoms = -624.70789 / 44 = -14.19791 eV
polymorph S135, state S135, 22 atoms: 1 F= -.31230922E+03 E0= -.31230922E+03  d E =-.105552E-55  mag=    25.0002
    E0 / atoms = -312.30922 / 22 = -14.19587 eV
polymorph S804, state S804, 22 atoms: 1 F= -.31211767E+03 E0= -.31211767E+03  d E =-.708909E-62  mag=    25.0001
    E0 / atoms = -312.11767 / 22 = -14.18717 eV
polymorph S1408, state S1408, 22 atoms: 1 F= -.31185466E+03 E0= -.31185466E+03  d E =-.101774E-16  mag=    24.9998
    E0 / atoms = -311.85466 / 22 = -14.17521 eV
polymorph F1, state F1-SQS, 44 atoms: 1 F= -.62085379E+03 E0= -.62085379E+03  d E =-.113503E-13  mag=    49.9995
    E0 / atoms = -620.85379 / 44 = -14.11031 eV
The same for the competing phases that are in no reaction up to 1200 K:
Br2Mn (a lone molecule), 3 atoms: 1 F= -.43655452E+02 E0= -.43655452E+02  d E =-.214810E-15  mag=     5.0000
    E0 / atoms = -43.65545 / 3 = -14.55182 eV
BrK (a lone molecule), 2 atoms: 1 F= -.23031790E+02 E0= -.23031790E+02  d E =-.502212E-15
    E0 / atoms = -23.03179 / 2 = -11.51590 eV

VASP's OSZICAR for state F1-1:
       N       E                     dE             d eps       ncg     rms          rms(c)
DAV:   1     0.378181437847E+04    0.37818E+04   -0.87974E+04 11112   0.168E+03
DAV:   2     0.474467878615E+03   -0.33073E+04   -0.31736E+04 17704   0.989E+02
DAV:   3    -0.250079608134E+03   -0.72455E+03   -0.68769E+03 19448   0.576E+02
DAV:   4    -0.364286016921E+03   -0.11421E+03   -0.10908E+03 19584   0.250E+02
DAV:   5    -0.383893000786E+03   -0.19607E+02   -0.18435E+02 19584   0.724E+01
DAV:   6    -0.389275811172E+03   -0.53828E+01   -0.50303E+01 19584   0.454E+01    0.603E+01
DAV:   7    -0.308708508588E+03    0.80567E+02   -0.20554E+02 17264   0.118E+02    0.179E+01
DAV:   8    -0.312094411957E+03   -0.33859E+01   -0.36228E+01 19280   0.552E+01    0.115E+01
DAV:   9    -0.312635170108E+03   -0.54076E+00   -0.74051E+00 18816   0.219E+01    0.552E+00
DAV:  10    -0.312599663874E+03    0.35506E-01   -0.20162E+00 18176   0.118E+01    0.330E+00
DAV:  11    -0.312584958616E+03    0.14705E-01   -0.89565E-01 16824   0.883E+00    0.159E+00
DAV:  12    -0.312618632449E+03   -0.33674E-01   -0.23393E-01 19288   0.441E+00    0.762E-01
DAV:  13    -0.312619314055E+03   -0.68161E-03   -0.40325E-02 19296   0.256E+00    0.533E-01
DAV:  14    -0.312619290093E+03    0.23963E-04   -0.17681E-02 18648   0.112E+00    0.256E-01
DAV:  15    -0.312618641094E+03    0.64900E-03   -0.60775E-03 18240   0.108E+00    0.129E-01
DAV:  16    -0.312617938143E+03    0.70295E-03   -0.22858E-03 18736   0.573E-01    0.864E-02
DAV:  17    -0.312617577798E+03    0.36035E-03   -0.10912E-03 18592   0.573E-01    0.668E-02
DAV:  18    -0.312617534384E+03    0.43414E-04   -0.65032E-04 17968   0.374E-01    0.472E-02
DAV:  19    -0.312617424555E+03    0.10983E-03   -0.14456E-04 16256   0.183E-01    0.327E-02
DAV:  20    -0.312617365021E+03    0.59534E-04   -0.89851E-05 14048   0.131E-01    0.183E-02
DAV:  21    -0.312617370935E+03   -0.59141E-05   -0.14505E-04 15160   0.107E-01    0.862E-03
DAV:  22    -0.312617378621E+03   -0.76857E-05   -0.37727E-05 12032   0.587E-02    0.704E-03
DAV:  23    -0.312617374077E+03    0.45442E-05   -0.39490E-06  8848   0.435E-02
   1 F= -.31261737E+03 E0= -.31261737E+03  d E =-.320602E-21  mag=    25.0003

VASP's OUTCAR for state F1-1, positions and forces, with the atoms in the order K K K K K Mn Mn Mn Mn Mn Se Se Se Br Br Br Br Br Br Br Br Br:
 POSITION                                       TOTAL-FORCE (eV/Angst)
 -----------------------------------------------------------------------------------
     -2.07521     -0.00000     -5.00976        -0.007019     -0.000000      0.005139
     -4.78699      0.00000     -1.04886         0.001614      0.000000     -0.000840
     -5.99319     -0.00000     -8.33221        -0.003744     -0.000000      0.002264
      0.77545     -2.09525    -11.35640         0.004588     -0.000000      0.000282
     -8.67695      0.00000     -4.14776         0.002307     -0.000000      0.000058
     -3.44507      0.00000    -11.68917        -0.006250      0.000000     -0.006973
      1.20888      0.00000     -7.52718        -0.008573     -0.000000      0.001510
     -1.89021     -2.09525     -8.55669         0.002594      0.000000     -0.008432
     -0.82406     -2.09525     -0.73477         0.004706      0.000000     -0.001333
     -8.38301     -2.09525     -0.56383        -0.011781     -0.000000      0.003923
     -0.00301     -2.09525     -6.76155         0.007826      0.000000     -0.001925
     -1.54500     -0.00000     -9.96049         0.003488     -0.000000      0.022068
     -5.00504     -0.00000    -13.89190         0.007099      0.000000     -0.005465
     -2.77149     -2.09525     -2.48613        -0.008041      0.000000     -0.007335
      2.49120      0.00000     -9.69836         0.001240      0.000000     -0.002123
     -6.77264     -2.09525     -2.51754         0.000786     -0.000000      0.000896
     -4.76853     -2.09525    -10.69267         0.001354      0.000000     -0.002117
      0.26851     -0.00000     -2.41711        -0.001616      0.000000     -0.003860
     -1.88737     -2.09525    -13.20352         0.003475     -0.000000      0.002663
     -3.81557     -2.09525     -6.88282         0.000436     -0.000000      0.003607
      2.38411      0.00000    -13.68807         0.002388      0.000000     -0.000288
     -7.44851     -2.09525     -6.18042         0.003122      0.000000     -0.001720
 -----------------------------------------------------------------------------------
    total drift:                               -0.001512      0.000022      0.001397
